# More states and competing phases in DFT: Al5N3P2O12

DFT here is VASP in r²SCAN+rVV10.

S16, as DFT relaxed it:
P1; a 7.761, b 7.783, c 9.642, α 78.9, β 68.6, γ 80.6
Al 0.711 0.170 0.201
Al 0.267 0.347 0.107
Al 0.249 0.511 0.642
Al 0.748 0.687 0.623
Al 0.337 0.806 0.340
Al 0.571 0.654 0.994
Al 0.039 0.331 0.491
Al 0.436 0.217 0.545
Al 0.633 0.389 0.733
Al 0.389 0.477 0.282
P 0.552 0.067 0.978
P 0.477 0.825 0.580
P 0.953 0.000 0.413
P 0.955 0.461 0.970
N 0.883 0.667 0.275
N 0.235 0.794 0.996
N 0.116 0.891 0.036
N 0.013 0.021 0.796
N 0.971 0.899 0.781
N 0.756 0.602 0.307
O 0.180 0.376 0.300
O 0.203 0.298 0.580
O 0.469 0.440 0.082
O 0.458 0.004 0.639
O 0.833 0.034 0.313
O 0.621 0.047 0.113
O 0.575 0.893 0.924
O 0.800 0.609 0.008
O 0.908 0.834 0.529
O 0.043 0.475 0.799
O 0.874 0.285 0.048
O 0.110 0.474 0.030
O 0.466 0.373 0.650
O 0.837 0.468 0.580
O 0.273 0.599 0.449
O 0.539 0.288 0.344
O 0.450 0.698 0.187
O 0.619 0.590 0.807
O 0.347 0.149 0.030
O 0.665 0.197 0.847
O 0.312 0.716 0.673
O 0.917 0.155 0.499
O 0.466 0.892 0.419
O 0.159 0.970 0.319
Al has 4 or 5 P/O at 1.71–2.34 Å; N has 6 or 9 P/O at 2.67–3.99 Å (unbonded contacts); N–N contacts of 1.10 Å; P–O contacts of 1.51–1.57 Å.

The relaxation of S16 on the coarser k-mesh, printed by the script:
step   energy/eV  volume/Å³  force/(eV/Å)  pressure/GPa  cycles
   1  -404.96162    530.513        0.2474         0.756       9
   2  -404.92784    519.969        0.2376         2.021      10
   3   -404.9812    529.733        0.0404        -0.205      18
   4  -404.98208      529.4        0.0377        -0.061      10

VASP's OSZICAR for S16, on the final 3×3×3 k-mesh:
       N       E                     dE             d eps       ncg     rms          rms(c)
DAV:   1    -0.405007172173E+03   -0.40501E+03   -0.81764E+00  6320   0.164E+01    0.525E+00
DAV:   2    -0.404988765485E+03    0.18407E-01   -0.34071E-01  7128   0.267E+00    0.437E+00
DAV:   3    -0.404993709739E+03   -0.49443E-02   -0.17646E-01  7104   0.158E+00    0.722E-01
DAV:   4    -0.404982597677E+03    0.11112E-01   -0.50152E-02  6960   0.120E+00    0.602E-01
DAV:   5    -0.404982911718E+03   -0.31404E-03   -0.44486E-03  6912   0.288E-01    0.131E-01
DAV:   6    -0.404982832375E+03    0.79342E-04   -0.50650E-04  7280   0.164E-01    0.144E-01
DAV:   7    -0.404982819833E+03    0.12542E-04   -0.13585E-04  6648   0.514E-02    0.384E-02
DAV:   8    -0.404982812883E+03    0.69509E-05   -0.20808E-05  3560   0.485E-02
   1 F= -.40498281E+03 E0= -.40498281E+03  d E =-.138413E-26

S17, as DFT relaxed it:
P1; a 7.243, b 8.292, c 10.001, α 77.3, β 74.1, γ 74.2
Al 0.131 0.064 0.332
Al 0.741 0.326 0.052
Al 0.001 0.467 0.323
Al 0.585 0.223 0.815
Al 0.853 0.553 0.668
Al 0.530 0.949 0.093
Al 0.829 0.845 0.824
Al 0.860 0.283 0.567
Al 0.314 0.324 0.105
Al 0.624 0.967 0.601
P 0.125 0.351 0.868
P 0.772 0.022 0.275
P 0.182 0.997 0.629
P 0.725 0.599 0.102
N 0.425 0.637 0.869
N 0.509 0.458 0.477
N 0.247 0.926 0.000
N 0.117 0.881 0.001
N 0.366 0.543 0.465
N 0.375 0.628 0.777
O 0.379 0.962 0.669
O 0.967 0.250 0.385
O 0.826 0.572 0.225
O 0.848 0.687 0.967
O 0.647 0.984 0.423
O 0.723 0.938 0.174
O 0.145 0.413 0.997
O 0.048 0.494 0.757
O 0.321 0.099 0.178
O 0.964 0.247 0.932
O 0.703 0.129 0.643
O 0.728 0.213 0.223
O 0.758 0.774 0.689
O 0.213 0.949 0.482
O 0.243 0.441 0.236
O 0.914 0.507 0.498
O 0.639 0.004 0.908
O 0.331 0.253 0.805
O 0.989 0.955 0.282
O 0.549 0.298 0.990
O 0.057 0.887 0.739
O 0.081 0.183 0.629
O 0.720 0.386 0.722
O 0.524 0.731 0.135
Al has 4 or 5 P/O at 1.69–2.39 Å; N has 5 to 11 P/O at 2.69–4.27 Å (unbonded contacts); N–N contacts of 1.10 Å; P–O contacts of 1.51–1.56 Å.

The relaxation of S17 on the coarser k-mesh, printed by the script:
step   energy/eV  volume/Å³  force/(eV/Å)  pressure/GPa  cycles
   1  -404.88355    549.976        0.2409         0.755      10
   2  -404.83648    539.046        0.2313         2.196      10
   3  -404.90211    549.815        0.0299        -0.207      16
   4  -404.90299    548.927        0.0327         0.023      10

VASP's OSZICAR for S17, on the final 4×3×3 k-mesh:
       N       E                     dE             d eps       ncg     rms          rms(c)
DAV:   1    -0.404932792163E+03   -0.40493E+03   -0.81648E+00  8672   0.164E+01    0.532E+00
DAV:   2    -0.404909094692E+03    0.23697E-01   -0.33652E-01  9576   0.263E+00    0.430E+00
DAV:   3    -0.404915380995E+03   -0.62863E-02   -0.19611E-01  9600   0.158E+00    0.741E-01
DAV:   4    -0.404903041703E+03    0.12339E-01   -0.56756E-02  9456   0.122E+00    0.596E-01
DAV:   5    -0.404903327034E+03   -0.28533E-03   -0.46175E-03  9368   0.290E-01    0.148E-01
DAV:   6    -0.404903245921E+03    0.81114E-04   -0.53578E-04  9880   0.167E-01    0.145E-01
DAV:   7    -0.404903216773E+03    0.29148E-04   -0.13878E-04  9512   0.541E-02    0.403E-02
DAV:   8    -0.404903216749E+03    0.23752E-07   -0.19393E-05  5048   0.474E-02
   1 F= -.40490322E+03 E0= -.40490322E+03  d E =-.446131E-19

S18, as DFT relaxed it:
P1; a 7.787, b 7.787, c 9.624, α 68.4, β 78.6, γ 80.4
Al 0.830 0.288 0.795
Al 0.650 0.730 0.891
Al 0.490 0.747 0.355
Al 0.312 0.249 0.377
Al 0.192 0.664 0.657
Al 0.343 0.426 0.004
Al 0.669 0.958 0.506
Al 0.785 0.563 0.451
Al 0.610 0.365 0.265
Al 0.521 0.608 0.715
P 0.930 0.443 0.021
P 0.175 0.521 0.417
P 0.998 0.048 0.585
P 0.538 0.044 0.026
N 0.331 0.111 0.724
N 0.100 0.871 0.964
N 0.204 0.759 0.003
N 0.025 0.948 0.283
N 0.052 0.039 0.164
N 0.391 0.240 0.692
O 0.623 0.815 0.697
O 0.703 0.796 0.415
O 0.558 0.528 0.917
O 0.998 0.539 0.357
O 0.971 0.168 0.683
O 0.951 0.381 0.883
O 0.105 0.422 0.075
O 0.389 0.198 0.990
O 0.159 0.093 0.462
O 0.523 0.955 0.198
O 0.714 0.124 0.948
O 0.525 0.890 0.966
O 0.629 0.531 0.347
O 0.530 0.160 0.418
O 0.400 0.725 0.548
O 0.711 0.459 0.653
O 0.300 0.549 0.810
O 0.408 0.378 0.192
O 0.846 0.647 0.972
O 0.801 0.327 0.152
O 0.289 0.682 0.322
O 0.836 0.086 0.507
O 0.105 0.538 0.577
O 0.030 0.843 0.678
Al has 4 or 5 P/O at 1.71–2.34 Å; N has 2 to 9 P/O at 2.64–4.30 Å (unbonded contacts); N–N contacts of 1.10 Å; P–O contacts of 1.51–1.57 Å.

The relaxation of S18 on the coarser k-mesh, printed by the script:
step   energy/eV  volume/Å³  force/(eV/Å)  pressure/GPa  cycles
   1  -404.90876    530.382        0.2421         0.754       9
   2  -404.87454    519.842        0.2444         2.038      10
   3  -404.92804    529.587        0.0415        -0.204      15
   4  -404.92799    529.094        0.0405          -0.1      10
   5  -404.92985    529.214        0.0601        -0.003      10
   6  -404.93001    529.174        0.0563        -0.032      10
   7  -404.93042     529.14        0.0289        -0.066      10

VASP's OSZICAR for S18, on the final 3×3×3 k-mesh:
       N       E                     dE             d eps       ncg     rms          rms(c)
DAV:   1    -0.404955061622E+03   -0.40496E+03   -0.81776E+00  6360   0.164E+01    0.526E+00
DAV:   2    -0.404936653209E+03    0.18408E-01   -0.34192E-01  7136   0.268E+00    0.438E+00
DAV:   3    -0.404941682044E+03   -0.50288E-02   -0.17545E-01  7104   0.156E+00    0.724E-01
DAV:   4    -0.404930620891E+03    0.11061E-01   -0.50055E-02  6952   0.120E+00    0.606E-01
DAV:   5    -0.404930951630E+03   -0.33074E-03   -0.44143E-03  6944   0.286E-01    0.132E-01
DAV:   6    -0.404930869279E+03    0.82351E-04   -0.50648E-04  7280   0.164E-01    0.143E-01
DAV:   7    -0.404930861911E+03    0.73681E-05   -0.13583E-04  6616   0.509E-02    0.360E-02
DAV:   8    -0.404930853808E+03    0.81032E-05   -0.19955E-05  3560   0.479E-02
   1 F= -.40493085E+03 E0= -.40493085E+03  d E =-.207203E-21

P4N6O, as DFT relaxed it:
Pnnm; a 6.078, b 6.845, c 6.836, α 90.0, β 90.0, γ 90.0
P 4f 0.000 0.500 0.814
P 4g 0.294 0.359 0.500
N 8h 0.175 0.377 0.702
N 4g 0.397 0.136 0.500
O 2a 0.500 0.500 0.500
N has 2 or 3 P at 1.56–1.70 Å; P–O contacts of 1.58 Å.

The relaxation of P4N6O on the coarser k-mesh, printed by the script:
step   energy/eV  volume/Å³  force/(eV/Å)  pressure/GPa  cycles
   1  -205.39033     287.13        0.0933        -1.123      10
   2  -205.40541    284.408        0.0131         0.057      10

VASP's OSZICAR for P4N6O, on the final 4×4×4 k-mesh:
       N       E                     dE             d eps       ncg     rms          rms(c)
DAV:   1    -0.205466002808E+03   -0.20547E+03   -0.51566E+00  6672   0.174E+01    0.349E+00
DAV:   2    -0.205414332359E+03    0.51670E-01   -0.26797E-01  7008   0.485E+00    0.230E+00
DAV:   3    -0.205418505044E+03   -0.41727E-02   -0.17858E-01  7384   0.254E+00    0.990E-01
DAV:   4    -0.205413094169E+03    0.54109E-02   -0.33456E-02  7688   0.195E+00    0.540E-01
DAV:   5    -0.205413611874E+03   -0.51770E-03   -0.68687E-03  6744   0.390E-01    0.125E-01
DAV:   6    -0.205413402943E+03    0.20893E-03   -0.17384E-03  7144   0.418E-01    0.730E-02
DAV:   7    -0.205413415414E+03   -0.12471E-04   -0.34017E-04  6400   0.120E-01    0.454E-02
DAV:   8    -0.205413395562E+03    0.19852E-04   -0.78726E-05  7128   0.735E-02    0.205E-02
DAV:   9    -0.205413390993E+03    0.45686E-05   -0.18132E-05  4136   0.267E-02
   1 F= -.20541339E+03 E0= -.20541339E+03  d E =-.149007E-28

AlN, as DFT relaxed it:
P63mc; a 3.101, b 3.101, c 4.969, α 90.0, β 90.0, γ 120.0
Al 2b 0.667 0.333 0.499
N 2b 0.667 0.333 0.881
Al has 4 neighbours at 1.88–1.90 Å; N has 4 neighbours at 1.88–1.90 Å.

The relaxation of AlN on the coarser k-mesh, printed by the script:
step  energy/eV  volume/Å³  force/(eV/Å)  pressure/GPa  cycles
   1  -38.05314      41.63        0.0041        -1.134       9
   2  -38.05391     41.392        0.0005         0.056       9

VASP's OSZICAR for AlN, on the final 9×9×5 k-mesh:
       N       E                     dE             d eps       ncg     rms          rms(c)
DAV:   1    -0.380600382059E+02   -0.38060E+02   -0.10224E+00  2896   0.369E+00    0.219E+00
DAV:   2    -0.380547138007E+02    0.53244E-02   -0.52229E-02  3920   0.117E+00    0.204E+00
DAV:   3    -0.380550418764E+02   -0.32808E-03   -0.25225E-03  3280   0.192E-01    0.969E-01
DAV:   4    -0.380550299610E+02    0.11915E-04   -0.40057E-04  3424   0.152E-01    0.194E-01
DAV:   5    -0.380549715091E+02    0.58452E-04   -0.26460E-05  3968   0.267E-02    0.537E-02
DAV:   6    -0.380549519310E+02    0.19578E-04   -0.87940E-07  3088   0.429E-03    0.685E-03
DAV:   7    -0.380549474440E+02    0.44871E-05   -0.10315E-07  2656   0.245E-03    0.314E-03
DAV:   8    -0.380549488461E+02   -0.14022E-05   -0.18343E-08  2448   0.779E-04    0.822E-04
DAV:   9    -0.380549494450E+02   -0.59889E-06   -0.64265E-09  2368   0.815E-04
   1 F= -.38054949E+02 E0= -.38054949E+02  d E =-.956723E-16

Al2PNO4, as DFT relaxed it:
Imm2; a 2.741, b 12.808, c 4.545, α 90.0, β 90.0, γ 90.0
Al 4d 0.500 0.681 0.088
P 2b 0.500 0.000 0.197
N 2a 0.000 0.000 0.012
O 4d 0.000 0.596 0.916
O 4d 0.500 0.782 0.817
Al has 5 O at 1.78–1.92 Å; N has 2 P at 1.61 Å; P–O contacts of 1.58 Å.

The relaxation of Al2PNO4 on the coarser k-mesh, printed by the script:
step  energy/eV  volume/Å³  force/(eV/Å)  pressure/GPa  cycles
   1  -75.35237     80.263        0.1915         1.329      10
   2  -75.35108     78.666        0.1954         2.245       9
   3  -75.35698     79.792        0.0112        -0.141      11

VASP's OSZICAR for Al2PNO4, on the final 9×6×4 k-mesh:
       N       E                     dE             d eps       ncg     rms          rms(c)
DAV:   1    -0.753613515861E+02   -0.75361E+02   -0.16753E+00  9776   0.164E+01    0.215E+00
DAV:   2    -0.753598875493E+02    0.14640E-02   -0.65764E-02 11168   0.311E+00    0.190E+00
DAV:   3    -0.753587707595E+02    0.11168E-02   -0.22454E-02 11224   0.196E+00    0.384E-01
DAV:   4    -0.753576733592E+02    0.10974E-02   -0.48316E-03 11232   0.133E+00    0.298E-01
DAV:   5    -0.753576732520E+02    0.10723E-06   -0.90053E-04  9384   0.221E-01    0.523E-02
DAV:   6    -0.753576306968E+02    0.42555E-04   -0.14415E-04 11368   0.216E-01    0.462E-02
DAV:   7    -0.753576245863E+02    0.61105E-05   -0.33184E-05  9216   0.492E-02    0.124E-02
DAV:   8    -0.753576217001E+02    0.28862E-05   -0.21941E-06  6184   0.329E-02    0.196E-03
DAV:   9    -0.753576214457E+02    0.25437E-06   -0.15400E-06  5872   0.970E-03
   1 F= -.75357621E+02 E0= -.75357621E+02  d E =-.303680E-19

Al3PO7, as DFT relaxed it:
R3m; a 7.681, b 7.681, c 6.492, α 90.0, β 90.0, γ 120.0
Al 9b 0.873 0.746 0.712
P 3a 0.000 0.000 0.128
O 9b 0.776 0.552 0.522
O 9b 0.127 0.873 0.606
O 3a 0.000 0.000 0.884
Al has 5 O at 1.78–2.03 Å; P–O contacts of 1.51–1.58 Å.

The relaxation of Al3PO7 on the coarser k-mesh, printed by the script:
step   energy/eV  volume/Å³  force/(eV/Å)  pressure/GPa  cycles
   1  -103.34337    111.627        0.1486        -1.688      10
   2  -103.35097    110.572        0.0072          0.07       8

VASP's OSZICAR for Al3PO7, on the final 5×5×5 k-mesh:
       N       E                     dE             d eps       ncg     rms          rms(c)
DAV:   1    -0.103356176583E+03   -0.10336E+03   -0.22419E+00  2248   0.171E+01    0.256E+00
DAV:   2    -0.103352325648E+03    0.38509E-02   -0.68294E-02  2720   0.281E+00    0.211E+00
DAV:   3    -0.103352078960E+03    0.24669E-03   -0.27589E-02  2712   0.124E+00    0.252E-01
DAV:   4    -0.103350718393E+03    0.13606E-02   -0.50254E-03  2736   0.871E-01    0.247E-01
DAV:   5    -0.103350860793E+03   -0.14240E-03   -0.64424E-04  2464   0.191E-01    0.447E-02
DAV:   6    -0.103350847087E+03    0.13706E-04   -0.56004E-05  2824   0.119E-01    0.316E-02
DAV:   7    -0.103350861331E+03   -0.14244E-04   -0.21131E-05  2416   0.331E-02    0.104E-02
DAV:   8    -0.103350860427E+03    0.90340E-06   -0.14861E-06  1248   0.309E-02
   1 F= -.10335086E+03 E0= -.10335086E+03  d E =-.152353E-19
